# Isotope shifts of the vibrations: KAsPo3, polymorph S8

The nominal charges in KAsPo3 are K +1, As +5 and Po -2.

Settings, polymorph S8 of KAsPo3
Our DFT code, 500 eV, 0 K, no spin or spin–orbit coupling; structure and forces: r²SCAN+rVV10
occupations: Gaussian smearing of 0.1 eV; no gap in r²SCAN+rVV10 on the 3×3×3 k-mesh
not calculated: anharmonicity, mixtures of isotopes

Largest harmonic isotope shift of an unmixed mode for each substitution, polymorph S8 of KAsPo3
isotope  cm⁻¹   symmetry  element's share  shift (cm⁻¹)
⁴¹K      139.0  A         89%              -2.86
